# A search under pressure: Cs6KTlZn6Au4Cl24

DFT here is VASP in r²SCAN+rVV10.

P1 at 1 GPa, as DFT relaxed it:
P1; a 7.294, b 12.048, c 13.546, α 84.6, β 75.7, γ 84.3
Cs 0.017 0.638 0.823
Cs 0.548 0.361 0.902
Cs 0.909 0.323 0.163
Cs 0.202 0.730 0.446
Cs 0.569 0.021 0.533
Cs 0.849 0.730 0.205
K 0.671 0.459 0.521
Tl 0.700 0.018 0.821
Zn 0.041 0.212 0.501
Zn 0.070 0.148 0.909
Zn 0.434 0.651 0.038
Zn 0.325 0.409 0.314
Zn 0.616 0.726 0.640
Zn 0.203 0.340 0.690
Au 0.167 0.845 0.943
Au 0.428 0.104 0.243
Au 0.329 0.952 0.089
Au 0.045 0.016 0.352
Cl 0.322 0.805 0.664
Cl 0.309 0.125 0.995
Cl 0.482 0.246 0.683
Cl 0.389 0.290 0.180
Cl 0.484 0.777 0.895
Cl 0.197 0.547 0.041
Cl 0.081 0.345 0.869
Cl 0.335 0.273 0.447
Cl 0.779 0.148 0.008
Cl 0.557 0.515 0.311
Cl 0.703 0.547 0.038
Cl 0.710 0.715 0.466
Cl 0.943 0.018 0.207
Cl 0.501 0.933 0.317
Cl 0.358 0.770 0.169
Cl 0.660 0.558 0.721
Cl 0.046 0.503 0.335
Cl 0.829 0.836 0.670
Cl 0.095 0.021 0.516
Cl 0.139 0.048 0.775
Cl 0.234 0.508 0.610
Cl 0.934 0.280 0.659
Cl 0.819 0.249 0.415
Cl 0.843 0.867 0.980
Cs has 9 to 11 Cl at 3.26–4.00 Å; K has 8 Cl at 3.00–3.46 Å; Tl has 6 Cl at 3.00–3.45 Å; Zn has 4 Cl at 2.20–2.40 Å; Au has 2 Cl at 2.26–2.36 Å.

VASP's OSZICAR for P1 at 1 GPa, and the stress from its OUTCAR, to which the script adds a correction for the finite basis (the Pulay stress):
       N       E                     dE             d eps       ncg     rms          rms(c)
DAV:   1    -0.668410419175E+03   -0.66841E+03   -0.10080E+01  8512   0.166E+01    0.565E+00
DAV:   2    -0.668311869094E+03    0.98550E-01   -0.14036E+00  9856   0.193E+01    0.671E+00
DAV:   3    -0.668323555162E+03   -0.11686E-01   -0.18113E-01  9672   0.267E+00    0.617E+00
DAV:   4    -0.668328586499E+03   -0.50313E-02   -0.44247E-02 10248   0.484E+00    0.290E+00
DAV:   5    -0.668314443678E+03    0.14143E-01   -0.51976E-02 10560   0.311E+00    0.134E+00
DAV:   6    -0.668314447955E+03   -0.42778E-05   -0.44926E-02 10872   0.136E+00    0.107E+00
DAV:   7    -0.668314739671E+03   -0.29172E-03   -0.28450E-03 10296   0.289E-01    0.108E+00
DAV:   8    -0.668314780262E+03   -0.40592E-04   -0.19459E-04  8592   0.597E-02    0.108E+00
DAV:   9    -0.668314696493E+03    0.83770E-04   -0.15710E-05  5040   0.460E-02    0.107E+00
DAV:  10    -0.668313817063E+03    0.87943E-03   -0.12782E-03  9760   0.459E-01    0.947E-01
DAV:  11    -0.668314626408E+03   -0.80934E-03   -0.16006E-02 10952   0.159E+00    0.772E-01
DAV:  12    -0.668313157967E+03    0.14684E-02   -0.68567E-03  9712   0.530E-01    0.666E-01
DAV:  13    -0.668312598901E+03    0.55907E-03   -0.10477E-03 10016   0.213E-01    0.629E-01
DAV:  14    -0.668312958256E+03   -0.35935E-03   -0.29984E-04  9896   0.277E-01    0.636E-01
DAV:  15    -0.668311946344E+03    0.10119E-02   -0.36371E-04  9480   0.344E-01    0.508E-01
DAV:  16    -0.668311720935E+03    0.22541E-03   -0.85657E-04 10456   0.150E-01    0.455E-01
DAV:  17    -0.668311758278E+03   -0.37343E-04   -0.60039E-05  7088   0.452E-02    0.451E-01
DAV:  18    -0.668311738681E+03    0.19597E-04   -0.33815E-06  3960   0.219E-02    0.446E-01
DAV:  19    -0.668311725231E+03    0.13450E-04   -0.51122E-06  3864   0.120E-02    0.443E-01
DAV:  20    -0.668311730669E+03   -0.54377E-05   -0.31847E-06  3776   0.174E-02
   1 F= -.66831173E+03 E0= -.66831173E+03  d E =-.267030E-42
  in kB       6.21242     6.81665     6.58392    -0.08308    -0.12304    -0.00061
  external pressure =        6.54 kB  Pullay stress =        0.00 kB

P2 at 1 GPa, as DFT relaxed it:
P1; a 7.233, b 11.947, c 13.511, α 85.3, β 76.2, γ 84.9
Cs 0.050 0.648 0.813
Cs 0.537 0.369 0.892
Cs 0.902 0.328 0.143
Cs 0.206 0.737 0.440
Cs 0.570 0.032 0.523
Cs 0.841 0.737 0.201
K 0.659 0.465 0.513
Tl 0.700 0.058 0.784
Zn 0.037 0.223 0.488
Zn 0.055 0.072 0.921
Zn 0.420 0.659 0.032
Zn 0.320 0.416 0.302
Zn 0.624 0.735 0.633
Zn 0.179 0.350 0.696
Au 0.700 0.856 0.941
Au 0.433 0.113 0.232
Au 0.359 0.957 0.087
Au 0.045 0.024 0.339
Cl 0.332 0.817 0.652
Cl 0.310 0.118 0.979
Cl 0.469 0.259 0.671
Cl 0.383 0.298 0.166
Cl 0.445 0.790 0.892
Cl 0.184 0.552 0.038
Cl 0.063 0.362 0.865
Cl 0.335 0.280 0.432
Cl 0.765 0.146 0.992
Cl 0.559 0.521 0.298
Cl 0.702 0.566 0.023
Cl 0.717 0.724 0.459
Cl 0.952 0.026 0.190
Cl 0.507 0.943 0.308
Cl 0.348 0.773 0.168
Cl 0.661 0.568 0.715
Cl 0.042 0.512 0.326
Cl 0.834 0.847 0.669
Cl 0.090 0.029 0.504
Cl 0.129 0.062 0.755
Cl 0.225 0.514 0.600
Cl 0.921 0.291 0.644
Cl 0.819 0.258 0.398
Cl 0.991 0.879 0.974
Cs has 9 to 11 Cl at 3.25–4.05 Å; K has 8 Cl at 3.03–3.38 Å; Tl has 6 Cl at 3.03–3.51 Å; Zn has 4 Cl at 2.19–2.41 Å; Au has 2 Cl at 2.26–2.37 Å.

VASP's OSZICAR for P2 at 1 GPa, and the stress from its OUTCAR, to which the script adds a correction for the finite basis (the Pulay stress):
       N       E                     dE             d eps       ncg     rms          rms(c)
DAV:   1    -0.668231345041E+03   -0.66823E+03   -0.99306E+00  8624   0.175E+01    0.511E+00
DAV:   2    -0.668134834986E+03    0.96510E-01   -0.15316E+00  9968   0.197E+01    0.594E+00
DAV:   3    -0.668142011882E+03   -0.71769E-02   -0.17924E-01 10080   0.282E+00    0.536E+00
DAV:   4    -0.668133872788E+03    0.81391E-02   -0.31945E-02 10616   0.436E+00    0.236E+00
DAV:   5    -0.668128939809E+03    0.49330E-02   -0.56619E-02 10640   0.222E+00    0.947E-01
DAV:   6    -0.668129861751E+03   -0.92194E-03   -0.30720E-02 10424   0.113E+00    0.834E-01
DAV:   7    -0.668129898376E+03   -0.36625E-04   -0.17373E-03 10096   0.364E-01    0.786E-01
DAV:   8    -0.668128842365E+03    0.10560E-02   -0.11704E-03  9952   0.740E-01    0.559E-01
DAV:   9    -0.668128005447E+03    0.83692E-03   -0.35296E-03 10888   0.590E-01    0.229E-01
DAV:  10    -0.668127931203E+03    0.74244E-04   -0.77123E-04 10136   0.170E-01    0.207E-01
DAV:  11    -0.668127892060E+03    0.39143E-04   -0.34932E-05  5360   0.702E-02    0.191E-01
DAV:  12    -0.668127745869E+03    0.14619E-03   -0.11375E-04  6488   0.117E-01    0.124E-01
DAV:  13    -0.668127662177E+03    0.83692E-04   -0.80138E-04  9552   0.207E-01    0.632E-02
DAV:  14    -0.668127678810E+03   -0.16633E-04   -0.18418E-04  8440   0.544E-02    0.660E-02
DAV:  15    -0.668127681189E+03   -0.23787E-05   -0.38555E-06  4080   0.159E-02
   1 F= -.66812768E+03 E0= -.66812768E+03  d E =-.129482E-68
  in kB      12.49475    13.17333    13.19095    -0.03340     0.07695    -0.08775
  external pressure =       12.95 kB  Pullay stress =        0.00 kB

P3 at 1 GPa, as DFT relaxed it:
P1; a 7.275, b 11.831, c 14.058, α 90.5, β 103.6, γ 92.7
Cs 0.169 0.645 0.163
Cs 0.576 0.368 0.124
Cs 0.930 0.304 0.830
Cs 0.332 0.725 0.563
Cs 0.947 0.032 0.466
Cs 0.944 0.719 0.798
K 0.810 0.469 0.478
Tl 0.470 0.968 0.925
Zn 0.489 0.201 0.502
Zn 0.046 0.167 0.092
Zn 0.506 0.616 0.933
Zn 0.363 0.407 0.677
Zn 0.774 0.748 0.355
Zn 0.138 0.347 0.320
Au 0.819 0.826 0.041
Au 0.306 0.108 0.745
Au 0.612 0.002 0.658
Au 0.344 0.974 0.246
Cl 0.067 0.801 0.342
Cl 0.746 0.164 0.011
Cl 0.866 0.269 0.336
Cl 0.431 0.285 0.808
Cl 0.546 0.743 0.069
Cl 0.774 0.524 0.960
Cl 0.093 0.360 0.151
Cl 0.245 0.270 0.554
Cl 0.261 0.166 0.005
Cl 0.111 0.506 0.675
Cl 0.251 0.515 0.950
Cl 0.788 0.748 0.517
Cl 0.795 0.000 0.812
Cl 0.154 0.940 0.687
Cl 0.462 0.735 0.808
Cl 0.633 0.587 0.287
Cl 0.619 0.504 0.660
Cl 0.640 0.909 0.270
Cl 0.450 0.004 0.494
Cl 0.056 0.054 0.223
Cl 0.191 0.517 0.393
Cl 0.420 0.258 0.344
Cl 0.780 0.244 0.585
Cl 0.104 0.882 0.013
Cs has 8 to 10 Cl at 3.32–3.89 Å; K has 7 Cl at 3.07–3.36 Å; Tl has 7 Cl at 3.05–3.59 Å; Zn has 4 Cl at 2.20–2.40 Å; Au has 2 Cl at 2.26–2.33 Å.

VASP's OSZICAR for P3 at 1 GPa, and the stress from its OUTCAR, to which the script adds a correction for the finite basis (the Pulay stress):
       N       E                     dE             d eps       ncg     rms          rms(c)
DAV:   1    -0.668297441993E+03   -0.66830E+03   -0.88513E+00  8776   0.174E+01    0.863E+00
DAV:   2    -0.668250373309E+03    0.47069E-01   -0.79672E-01  9968   0.148E+01    0.528E+00
DAV:   3    -0.668253002507E+03   -0.26292E-02   -0.12517E-01 10528   0.353E+00    0.160E+00
DAV:   4    -0.668254776353E+03   -0.17738E-02   -0.31153E-02 10808   0.149E+00    0.366E-01
DAV:   5    -0.668254764659E+03    0.11694E-04   -0.68737E-03  9496   0.638E-01    0.231E-01
DAV:   6    -0.668254666132E+03    0.98527E-04   -0.18980E-03  9984   0.796E-01    0.108E-01
DAV:   7    -0.668254712203E+03   -0.46071E-04   -0.69050E-04  9888   0.315E-01    0.564E-02
DAV:   8    -0.668254661435E+03    0.50768E-04   -0.92165E-05  6384   0.191E-01    0.223E-02
DAV:   9    -0.668254644645E+03    0.16790E-04   -0.11085E-04  7672   0.582E-02    0.185E-02
DAV:  10    -0.668254647138E+03   -0.24931E-05   -0.19674E-05  4816   0.440E-02
   1 F= -.66825465E+03 E0= -.66825465E+03  d E =-.788075E-33
  in kB       8.87296     9.25282     9.26912    -0.03798     0.05757     0.00498
  external pressure =        9.13 kB  Pullay stress =        0.00 kB

Au at 1 GPa, as DFT relaxed it:
Fm-3m; a 4.092, b 4.092, c 4.092, α 90.0, β 90.0, γ 90.0
Au 4a 0.000 0.000 0.000
Au has 12 neighbours at 2.89 Å.

VASP's OSZICAR for Au at 1 GPa, and the stress from its OUTCAR, to which the script adds a correction for the finite basis (the Pulay stress):
       N       E                     dE             d eps       ncg     rms          rms(c)
DAV:   1    -0.494410672999E+02   -0.49441E+02   -0.60173E-01  8056   0.127E+01    0.532E+00
DAV:   2    -0.494274795779E+02    0.13588E-01   -0.89556E-03  7840   0.183E+00    0.355E+00
DAV:   3    -0.494268418033E+02    0.63777E-03   -0.33994E-03  7984   0.835E-01    0.670E-01
DAV:   4    -0.494267282917E+02    0.11351E-03   -0.28032E-04  7152   0.447E-01    0.309E-02
DAV:   5    -0.494267380526E+02   -0.97610E-05   -0.14230E-05  6760   0.384E-02    0.168E-02
DAV:   6    -0.494267402904E+02   -0.22378E-05   -0.37633E-07  6272   0.146E-02    0.123E-03
DAV:   7    -0.494267403567E+02   -0.66259E-07   -0.82284E-08  3976   0.272E-03
   1 F= -.49426740E+02 E0= -.49426197E+02  d E =-.108682E-02
  in kB      12.42077    12.42077    12.42077     0.00000     0.00000    -0.00000
  external pressure =       12.42 kB  Pullay stress =        0.00 kB

ZnCl2 at 1 GPa, as DFT relaxed it:
P42/nmc (origin choice 1); a 3.642, b 3.642, c 10.215, α 90.0, β 90.0, γ 90.0
Zn 2a 0.000 0.000 0.000
Cl 4d 0.500 0.000 0.132
Zn has 4 Cl at 2.27 Å.

VASP's OSZICAR for ZnCl2 at 1 GPa, and the stress from its OUTCAR, to which the script adds a correction for the finite basis (the Pulay stress):
       N       E                     dE             d eps       ncg     rms          rms(c)
DAV:   1    -0.484216190866E+02   -0.48422E+02   -0.14979E+00  2512   0.312E+01    0.183E+00
DAV:   2    -0.483689235674E+02    0.52696E-01   -0.41315E-01  2360   0.277E+01    0.918E-01
DAV:   3    -0.483715595788E+02   -0.26360E-02   -0.16013E-02  2744   0.405E+00    0.542E-01
DAV:   4    -0.483715195841E+02    0.39995E-04   -0.44627E-03  3064   0.116E+00    0.758E-02
DAV:   5    -0.483714511895E+02    0.68395E-04   -0.66800E-04  2800   0.673E-01    0.399E-02
DAV:   6    -0.483714445796E+02    0.66099E-05   -0.93420E-05  2704   0.727E-02    0.254E-02
DAV:   7    -0.483714614196E+02   -0.16840E-04   -0.74644E-06  2144   0.232E-02    0.140E-02
DAV:   8    -0.483714548512E+02    0.65684E-05   -0.14724E-06  1408   0.489E-02    0.443E-03
DAV:   9    -0.483714553803E+02   -0.52910E-06   -0.11796E-06  1288   0.111E-02
   1 F= -.48371455E+02 E0= -.48371455E+02  d E =-.338066E-13
  in kB       9.40979     9.40979     9.76238     0.00000     0.00000     0.00000
  external pressure =        9.53 kB  Pullay stress =        0.00 kB

CsZnCl3 at 1 GPa, as DFT relaxed it:
P63/mmc; a 7.046, b 7.046, c 5.940, α 90.0, β 90.0, γ 120.0
Cs 2c 0.333 0.667 0.250
Zn 2a 0.000 0.000 0.500
Cl 6h 0.840 0.680 0.250
Cs has 12 Cl at 3.52–3.65 Å; Zn has 6 Cl at 2.45 Å.

VASP's OSZICAR for CsZnCl3 at 1 GPa, and the stress from its OUTCAR, to which the script adds a correction for the finite basis (the Pulay stress):
       N       E                     dE             d eps       ncg     rms          rms(c)
DAV:   1    -0.122378474621E+03   -0.12238E+03   -0.26319E+00  2176   0.261E+01    0.270E+00
DAV:   2    -0.122325336580E+03    0.53138E-01   -0.46743E-01  2248   0.217E+01    0.191E+00
DAV:   3    -0.122326197174E+03   -0.86059E-03   -0.32720E-02  2576   0.248E+00    0.108E+00
DAV:   4    -0.122326407591E+03   -0.21042E-03   -0.65765E-03  2712   0.115E+00    0.172E-01
DAV:   5    -0.122326325855E+03    0.81736E-04   -0.14582E-03  2440   0.645E-01    0.784E-02
DAV:   6    -0.122326326433E+03   -0.57804E-06   -0.18187E-04  2496   0.269E-01    0.300E-02
DAV:   7    -0.122326328904E+03   -0.24711E-05   -0.18029E-05  1856   0.647E-02
   1 F= -.12232633E+03 E0= -.12232633E+03  d E =-.597968E-14
  in kB       9.49710     9.49710     9.80880    -0.00000     0.00000     0.00000
  external pressure =        9.60 kB  Pullay stress =        0.00 kB

K2ZnCl4 at 1 GPa, as DFT relaxed it:
C2/c; a 11.810, b 8.472, c 7.511, α 90.0, β 109.1, γ 90.0
K 8f 0.667 0.184 0.234
Zn 4e 0.500 0.327 0.750
Cl 8f 0.417 0.838 0.412
Cl 8f 0.153 0.962 0.949
K has 8 Cl at 3.10–3.43 Å; Zn has 4 Cl at 2.25–2.28 Å.

VASP's OSZICAR for K2ZnCl4 at 1 GPa, and the stress from its OUTCAR, to which the script adds a correction for the finite basis (the Pulay stress):
       N       E                     dE             d eps       ncg     rms          rms(c)
DAV:   1    -0.122908923477E+03   -0.12291E+03   -0.37577E+00  6184   0.323E+01    0.265E+00
DAV:   2    -0.122827904877E+03    0.81019E-01   -0.78546E-01  5976   0.234E+01    0.155E+00
DAV:   3    -0.122832634938E+03   -0.47301E-02   -0.61839E-02  6232   0.170E+00    0.838E-01
DAV:   4    -0.122833452860E+03   -0.81792E-03   -0.71770E-03  7048   0.927E-01    0.242E-01
DAV:   5    -0.122833464749E+03   -0.11889E-04   -0.17542E-03  6416   0.630E-01    0.109E-01
DAV:   6    -0.122833405889E+03    0.58861E-04   -0.24403E-04  6600   0.373E-01    0.388E-02
DAV:   7    -0.122833395271E+03    0.10618E-04   -0.57062E-05  5784   0.103E-01    0.134E-02
DAV:   8    -0.122833397852E+03   -0.25810E-05   -0.58312E-06  3616   0.279E-02
   1 F= -.12283340E+03 E0= -.12283340E+03  d E =-.148674E-18
  in kB      10.11787    10.10123    10.10131    -0.00000    -0.00000     0.02260
  external pressure =       10.11 kB  Pullay stress =        0.00 kB

Cs3Tl2Cl9 at 1 GPa, as DFT relaxed it:
R-3c; a 12.578, b 12.578, c 17.762, α 90.0, β 90.0, γ 120.0
Cs 18e 0.338 0.000 0.250
Tl 12c 0.333 0.667 0.813
Cl 18e 0.174 0.667 0.917
Cl 36f 0.823 0.820 0.085
Cs has 12 Cl at 3.55–3.68 Å; Tl has 6 Cl at 2.49–2.73 Å.

VASP's OSZICAR for Cs3Tl2Cl9 at 1 GPa, and the stress from its OUTCAR, to which the script adds a correction for the finite basis (the Pulay stress):
       N       E                     dE             d eps       ncg     rms          rms(c)
DAV:   1    -0.516729155408E+03   -0.51673E+03   -0.56691E+00  2760   0.116E+01    0.428E+00
DAV:   2    -0.516722430921E+03    0.67245E-02   -0.29866E-01  3144   0.291E+00    0.321E+00
DAV:   3    -0.516722914342E+03   -0.48342E-03   -0.30175E-02  2968   0.726E-01    0.165E+00
DAV:   4    -0.516724619514E+03   -0.17052E-02   -0.74336E-03  2624   0.358E-01    0.182E-01
DAV:   5    -0.516724696029E+03   -0.76515E-04   -0.74657E-04  3064   0.138E-01    0.832E-02
DAV:   6    -0.516724734377E+03   -0.38348E-04   -0.24575E-04  3016   0.540E-02    0.244E-02
DAV:   7    -0.516724722476E+03    0.11900E-04   -0.60999E-05  2424   0.324E-02    0.136E-02
DAV:   8    -0.516724722773E+03   -0.29652E-06   -0.11899E-05  1456   0.130E-02
   1 F= -.51672472E+03 E0= -.51672472E+03  d E =-.334377E-20
  in kB      10.06753    10.06753    10.04061     0.00000     0.00000     0.00000
  external pressure =       10.06 kB  Pullay stress =        0.00 kB

KAuCl4 at 1 GPa, as DFT relaxed it:
P21/c; a 8.328, b 6.213, c 11.902, α 90.0, β 96.1, γ 90.0
K 4e 0.707 0.951 0.681
Au 2a 0.000 0.500 0.500
Au 2b 0.500 0.500 0.500
Cl 4e 0.831 0.768 0.425
Cl 4e 0.991 0.336 0.327
Cl 4e 0.361 0.702 0.050
Cl 4e 0.603 0.050 0.185
K has 9 Cl at 3.08–3.50 Å; Au has 4 Cl at 2.29–2.30 Å.

VASP's OSZICAR for KAuCl4 at 1 GPa, and the stress from its OUTCAR, to which the script adds a correction for the finite basis (the Pulay stress):
       N       E                     dE             d eps       ncg     rms          rms(c)
DAV:   1    -0.349777826478E+03   -0.34978E+03   -0.58012E+00  5232   0.233E+01    0.145E+01
DAV:   2    -0.349668423307E+03    0.10940E+00   -0.47902E-01  5752   0.843E+00    0.623E+00
DAV:   3    -0.349677153588E+03   -0.87303E-02   -0.19051E-01  6192   0.221E+00    0.161E+00
DAV:   4    -0.349676512950E+03    0.64064E-03   -0.28146E-02  6032   0.210E+00    0.824E-01
DAV:   5    -0.349676141079E+03    0.37187E-03   -0.67583E-03  5880   0.110E+00    0.223E-01
DAV:   6    -0.349676054149E+03    0.86930E-04   -0.14249E-03  5880   0.225E-01    0.126E-01
DAV:   7    -0.349675949353E+03    0.10480E-03   -0.55273E-04  6088   0.264E-01    0.472E-02
DAV:   8    -0.349675956937E+03   -0.75840E-05   -0.17069E-04  5016   0.646E-02    0.303E-02
DAV:   9    -0.349675955492E+03    0.14451E-05   -0.71452E-06  2768   0.323E-02
   1 F= -.34967596E+03 E0= -.34967596E+03  d E =-.618665E-23
  in kB       9.36807     9.36674     9.51227     0.00000     0.00000     0.12269
  external pressure =        9.42 kB  Pullay stress =        0.00 kB
